# Adsorption in HSE06 for S43: K2CrPdO5

Its self-consistent runs, the preliminary ones and those for corrections included. Energies and band edges depend on the cutoff and k-points, and different programs and functionals share no zero. A gap that is reported also takes in k-points off these meshes
| Program | Functional | Cutoff (eV) | Cell | Å³/atom | k-points | Energy (eV) | Band edges on its mesh (eV) | Pressure (GPa) | Largest force (eV/Å) |
| --- | --- | --- | --- | --- | --- | --- | --- | --- | --- |
| Our DFT code | r2scan+rvv10 | 500 | K8Pd4Cr4O20 | 15.037 | 10 | −65172.99676 | 6.8043 7.8404 | −0.041 | 0.0748 |
| Our DFT code | r2scan+rvv10 | 500 | K8Pd4Cr4O20 | 15.039 | 10 | −65172.99744 | 6.8061 7.8437 | 0.006 | 0.0084 |
| Our DFT code | r2scan+rvv10 | 500 | K8Pd4Cr4O20 | 15.039 | 30 | −65172.99743 | 6.8170 7.8425 | 0.006 | 0.0084 |
| Our DFT code | r2scan+rvv10 | 500 | O20K8Cr4Pd4 | 32.442 | 4 | −65170.95584 | 0.5104 1.6605 | −0.024 | 0.1658 |
| Our DFT code | r2scan+rvv10 | 500 | O20K8Cr4Pd4 | 32.442 | 4 | −65170.95293 | 0.5031 1.6565 | −0.039 | 0.1658 |
| Our DFT code | r2scan+rvv10 (spin) | 500 | O20K8Cr4Pd4H1 | 31.565 | 4 | −65186.97283 | 1.3981 1.9189 | 0.080 | 1.2280 |
| Our DFT code | r2scan+rvv10 (spin) | 500 | O20K8Cr4Pd4H1 | 31.565 | 4 | −65186.25945 |  | 0.043 | 1.2998 |
| Our DFT code | r2scan+rvv10 (spin) | 500 | O20K8Cr4Pd4H1 | 31.565 | 4 | −65186.42268 | 1.3522 1.7977 | 0.041 | 1.5434 |
| Our DFT code | r2scan+rvv10 (spin) | 500 | O20K8Cr4Pd4H1 | 31.565 | 4 | −65186.27392 | 0.8043 1.5229 | −0.282 | 0.6931 |
| Our DFT code | r2scan+rvv10 (spin) | 500 | O20K8Cr4Pd4H1 | 31.565 | 4 | −65186.27392 | 0.8043 1.5228 | −0.282 | 0.6931 |
| Our DFT code | r2scan+rvv10 (spin) | 500 | O20K8Cr4Pd4H1 | 31.565 | 4 | −65185.57747 |  | 0.193 | 1.3052 |
| Our DFT code | r2scan+rvv10 (spin) | 500 | O20K8Cr4Pd4H1 | 31.565 | 5 | −65187.06908 | 1.1184 1.8557 | −0.049 | 0.1877 |
| Our DFT code | r2scan+rvv10 (spin) | 500 | O20K8Cr4Pd4H1 | 31.565 | 5 | −65186.53262 | 1.0142 1.8165 | −0.049 | 0.3003 |
| Our DFT code | r2scan+rvv10 (spin) | 500 | O20K8Cr4Pd4H1 | 31.565 | 5 | −65186.71779 | 0.8342 1.6699 | −0.010 | 0.1658 |
| Our DFT code | r2scan+rvv10 (spin) | 500 | O20K8Cr4Pd4H1 | 31.565 | 11 | −65187.07286 | 1.1402 1.8442 | −0.050 | 0.1856 |
| Our DFT code | r2scan+rvv10 | 500 | O20K8Cr4Pd4 | 32.442 | 9 | −65170.95297 | 0.5053 1.6364 | −0.038 | 0.1604 |
| Our DFT code | r2scan+rvv10 | 500 | O20K8Cr4Pd4 | 32.442 | 5 | −65170.95274 | 0.5059 1.6594 | −0.035 | 0.1659 |
| Our DFT code | r2scan+rvv10 | 500 | O20K8Cr4Pd4 | 32.442 | 4 | −65170.95294 | 0.5031 1.6565 | −0.039 | 0.1658 |
| Our DFT code | r2scan+rvv10 | 500 | H2 | 975.000 | 1 | −31.80139 | −10.7587 0.1264 | 0.000 | 0.0089 |
| Our DFT code | hse06+d4 (spin) | 420 | O20K8Cr4Pd4H1 | 31.565 | 4 | −65082.85389 |  |  | 1.0895 |
| Our DFT code | r2scan+rvv10 (spin) | 500 | O20K8Cr4Pd4H1 | 31.565 | 4 | −65187.06884 |  |  | 0.1876 |
| Our DFT code | r2scan+rvv10 (spin) | 500 | O20K8Cr4Pd4H1 | 31.565 | 11 | −65187.07286 |  |  | 0.1856 |
| Our DFT code | r2scan+rvv10 | 500 | O20K8Cr4Pd4 | 32.442 | 4 | −65170.95274 | 0.5032 1.6563 |  | 0.1665 |
| Our DFT code | r2scan+rvv10 | 500 | O20K8Cr4Pd4 | 32.442 | 9 | −65170.95297 | 0.5053 1.6364 |  | 0.1604 |
| Our DFT code | hse06+d4 | 420 | O20K8Cr4Pd4 | 32.442 | 4 | −65066.20288 | −0.1676 2.0456 |  | 1.0964 |
| Our DFT code | hse06+d4 | 420 | H2 | 975.000 | 1 | −31.79663 | −11.5705 −0.0797 |  | 0.1289 |
| Our DFT code | hse06+d4 | 420 | O20K8Cr4Pd4 | 32.442 | 4 | −65066.24566 | −0.1773 2.0254 |  | 1.0953 |
| Our DFT code | r2scan+rvv10 | 500 | O20K8Cr4Pd4 | 32.442 | 4 | −65170.91261 | 0.5085 1.6484 |  | 0.9517 |
| Our DFT code | r2scan+rvv10 | 500 | O20K8Cr4Pd4 | 32.442 | 9 | −65170.91308 | 0.5097 1.6281 |  | 0.9500 |
| Our DFT code | hse06+d4 (spin) | 420 | O20K8Cr4Pd4H1 | 31.565 | 4 | −65082.88601 |  |  | 1.0887 |
| Our DFT code | r2scan+rvv10 (spin) | 500 | O20K8Cr4Pd4H1 | 31.565 | 4 | −65187.03963 |  |  | 0.7686 |
| Our DFT code | r2scan+rvv10 (spin) | 500 | O20K8Cr4Pd4H1 | 31.565 | 11 | −65187.04424 |  |  | 0.7665 |

Further known sources of error: the slab's atoms that were held still.
